# A search for the full decomposition for F1-1: Li18ScAlCrGa2FeP12

Its self-consistent runs, the preliminary ones and those for corrections included. Energies and band edges depend on the cutoff and k-points, and different programs and functionals share no zero
| Program | Functional | Cutoff (eV) | Cell | Å³/atom | k-points | Energy (eV) | Pressure (GPa) | Largest force (eV/Å) |
| --- | --- | --- | --- | --- | --- | --- | --- | --- |
| VASP | r2scan+rvv10 (spin) | 500 | Cr4P4 | 12.566 | 16 | −105.29585 |  | 0.1022 |
| VASP | r2scan+rvv10 (spin) | 600 | Cr4P4 | 12.642 | 22 | −105.38688 | −0.025 | 0.0145 |
| VASP | r2scan+rvv10 | 500 | Cr4P4 | 12.642 | 54 | −104.51342 |  | 0.9898 |
| VASP | r2scan+rvv10 (spin) | 500 | Cr4P4 | 12.642 | 54 | −105.31179 |  | 0.0546 |
| VASP | r2scan+rvv10 (spin) | 500 | Cr4P4 | 12.642 | 54 | −105.20005 |  | 0.3878 |
| VASP | r2scan+rvv10 (spin) | 500 | Cr4P4 | 12.642 | 54 | −105.07382 |  | 0.1153 |
| VASP | r2scan+rvv10 (spin) | 500 | Cr4P4 | 12.642 | 54 | −105.39427 |  | 0.2874 |
| VASP | r2scan+rvv10 (spin) | 500 | Cr8P8 | 12.642 | 40 | −211.20477 |  | 0.1930 |
| VASP | r2scan+rvv10 (spin) | 500 | Cr4P4 | 12.642 | 56 | −105.30949 |  | 0.0571 |
| VASP | r2scan+rvv10 (spin) | 500 | Cr8P8 | 12.642 | 63 | −211.02183 |  | 0.5428 |
| VASP | r2scan+rvv10 (spin) | 500 | Cr8P8 | 12.642 | 40 | −210.54479 |  | 0.3437 |
| VASP | r2scan+rvv10 (spin) | 500 | Cr4P4 | 12.642 | 60 | −105.30817 |  | 0.0484 |
| VASP | r2scan+rvv10 (spin) | 500 | Cr4P4 | 14.426 | 52 | −104.91889 |  | 0.6515 |
| VASP | r2scan+rvv10 (spin) | 500 | Cr4P4 | 14.426 | 52 | −105.14059 |  | 0.3967 |
| VASP | r2scan+rvv10 (spin) | 500 | Cr4P4 | 14.426 | 52 | −104.50033 |  | 0.9989 |
| VASP | r2scan+rvv10 (spin) | 600 | Cr4P4 | 13.763 | 22 | −106.06781 | 0.008 | 0.0073 |
| VASP | r2scan+rvv10 (spin) | 600 | Cr4P4 | 13.739 | 20 | −106.07056 | 0.014 | 0.0074 |
| VASP | r2scan+rvv10 (spin) | 600 | Cr8P8 | 13.069 | 14 | −211.55663 | −0.065 | 0.0115 |
| VASP | r2scan+rvv10 (spin) | 600 | Cr4P4 | 13.980 | 20 | −105.76838 | −0.012 | 0.0201 |
| VASP | r2scan+rvv10 (spin) | 600 | Cr4P4 | 13.968 | 20 | −105.76861 | −0.056 | 0.0129 |
| VASP | r2scan+rvv10 (spin) | 600 | Cr4P4 | 13.739 | 81 | −106.06929 | 0.163 | 0.0183 |
| VASP | r2scan+rvv10 (spin) | 600 | Cr4P4 | 13.968 | 81 | −105.75889 | 0.247 | 0.0158 |
| VASP | r2scan+rvv10 (spin) | 500 | Cr4P4 | 12.566 | 60 | −105.29721 |  | 0.1257 |
| VASP | r2scan+rvv10 (spin) | 500 | Cr4P4 | 12.566 | 60 | −105.38540 |  | 0.3082 |
| VASP | r2scan+rvv10 (spin) | 500 | Cr4P4 | 12.566 | 60 | −105.06675 |  | 0.1953 |
| VASP | r2scan+rvv10 (spin) | 500 | Cr4P4 | 13.739 | 52 | −105.45499 |  | 0.5110 |
| VASP | r2scan+rvv10 (spin) | 500 | Cr4P4 | 13.739 | 52 | −105.99468 |  | 0.0181 |
| VASP | r2scan+rvv10 (spin) | 500 | Cr4P4 | 13.739 | 52 | −105.16076 |  | 1.0538 |
| VASP | r2scan+rvv10 (spin) | 500 | Cr4P4 | 13.739 | 52 | −105.44168 |  | 0.5218 |
| VASP | r2scan+rvv10 (spin) | 500 | Cr8P8 | 13.739 | 32 | −211.28038 |  | 0.5718 |
| VASP | r2scan+rvv10 (spin) | 500 | Fe4P4 | 11.047 | 16 | −99.70680 |  | 0.0627 |
| VASP | r2scan+rvv10 (spin) | 600 | Fe4P4 | 11.061 | 24 | −99.98262 | 0.056 | 0.0172 |
| VASP | r2scan+rvv10 | 500 | Fe4P4 | 11.061 | 60 | −99.33775 |  | 0.3709 |
| VASP | r2scan+rvv10 (spin) | 500 | Fe4P4 | 11.061 | 60 | −99.69493 |  | 0.0404 |
| VASP | r2scan+rvv10 (spin) | 500 | Fe4P4 | 11.061 | 60 | −99.81320 |  | 0.0741 |
| VASP | r2scan+rvv10 (spin) | 500 | Fe4P4 | 11.061 | 60 | −99.85314 |  | 0.0580 |
| VASP | r2scan+rvv10 (spin) | 500 | Fe4P4 | 11.061 | 60 | −99.95762 |  | 0.1458 |
| VASP | r2scan+rvv10 (spin) | 500 | Fe8P8 | 11.061 | 48 | −198.68580 |  | 0.3544 |
| VASP | r2scan+rvv10 (spin) | 500 | Fe4P4 | 11.061 | 63 | −99.69807 |  | 0.0717 |
| VASP | r2scan+rvv10 (spin) | 500 | Fe8P8 | 11.061 | 54 | −198.68128 |  | 0.3595 |
| VASP | r2scan+rvv10 (spin) | 500 | Fe4P4 | 11.061 | 69 | −99.69607 |  | 0.0646 |
| VASP | r2scan+rvv10 (spin) | 500 | Fe8P8 | 11.061 | 54 | −198.68130 |  | 0.3630 |
| VASP | r2scan+rvv10 (spin) | 500 | Fe4P4 | 12.622 | 52 | −98.71057 |  | 0.4208 |
| VASP | r2scan+rvv10 (spin) | 500 | Fe4P4 | 12.622 | 52 | −99.35559 |  | 0.5236 |
| VASP | r2scan+rvv10 (spin) | 500 | Fe4P4 | 12.622 | 52 | −99.05486 |  | 0.4396 |
| VASP | r2scan+rvv10 (spin) | 600 | Fe4P4 | 11.211 | 24 | −100.26757 | 0.251 | 0.0128 |
| VASP | r2scan+rvv10 (spin) | 600 | Fe4P4 | 11.225 | 24 | −100.26800 | 0.118 | 0.0191 |
| VASP | r2scan+rvv10 (spin) | 600 | Fe4P4 | 11.211 | 99 | −100.26298 | 0.175 | 0.0073 |
| VASP | r2scan+rvv10 (spin) | 600 | Fe4P4 | 11.225 | 99 | −100.26297 | −0.047 | 0.0242 |
| VASP | r2scan+rvv10 (spin) | 500 | Li6P2 | 14.714 | 10 | −48.40952 |  | 0.0117 |
| VASP | r2scan+rvv10 | 600 | Li6P2 | 14.565 | 8 | −48.41711 | 0.006 | 0.0061 |
| VASP | r2scan+rvv10 | 600 | Li6P2 | 14.565 | 24 | −48.44381 | −0.128 | 0.0093 |
| VASP | r2scan+rvv10 (spin) | 500 | Sc1P1 | 18.893 | 10 | −25.83370 |  | 0.0000 |
| VASP | r2scan+rvv10 | 600 | Sc1P1 | 18.618 | 29 | −25.85864 | 0.175 | 0.0000 |
| VASP | r2scan+rvv10 (spin) | 500 | Sc1P1 | 18.618 | 45 | −25.84605 |  | 0.0000 |
| VASP | r2scan+rvv10 | 500 | Sc1P1 | 18.618 | 45 | −25.84605 |  | 0.0000 |
| VASP | r2scan+rvv10 | 600 | Sc1P1 | 18.618 | 104 | −25.85796 | 0.212 | 0.0000 |
| VASP | r2scan+rvv10 (spin) | 500 | Al2Li6P4 | 16.582 | 11 | −83.34404 |  | 0.0753 |
| VASP | r2scan+rvv10 | 600 | Al2Li6P4 | 16.410 | 6 | −83.25833 | 0.024 | 0.0132 |
| VASP | r2scan+rvv10 | 600 | Al2Li6P4 | 16.410 | 22 | −83.37023 | −0.138 | 0.0824 |
| VASP | r2scan+rvv10 (spin) | 500 | Ga4Li12P8 | 16.342 | 8 | −181.24568 |  | 0.0680 |
| VASP | r2scan+rvv10 | 600 | Ga4Li12P8 | 16.317 | 5 | −180.97805 | 0.001 | 0.0183 |
| VASP | r2scan+rvv10 | 600 | Ga4Li12P8 | 16.317 | 14 | −181.31466 | −0.188 | 0.0776 |
| VASP | r2scan+rvv10 (spin) | 500 | Fe6Al2 | 12.064 | 8 | −105.89354 |  | 0.1702 |
| VASP | r2scan+rvv10 (spin) | 600 | Fe6Al2 | 11.884 | 16 | −106.24939 | 0.152 | 0.0154 |
| VASP | r2scan+rvv10 | 500 | Fe6Al2 | 11.884 | 35 | −99.31161 |  | 0.9075 |
| VASP | r2scan+rvv10 (spin) | 500 | Fe6Al2 | 11.884 | 35 | −105.88810 |  | 0.0793 |
| VASP | r2scan+rvv10 (spin) | 500 | Fe6Al2 | 11.884 | 35 | −103.88962 |  | 0.5072 |
| VASP | r2scan+rvv10 (spin) | 500 | Fe6Al2 | 11.884 | 35 | −104.71581 |  | 0.5370 |
| VASP | r2scan+rvv10 (spin) | 500 | Fe6Al2 | 11.884 | 35 | −104.26691 |  | 1.2420 |
| VASP | r2scan+rvv10 (spin) | 500 | Fe6Al2 | 11.884 | 35 | −103.91599 |  | 0.6716 |
| VASP | r2scan+rvv10 (spin) | 500 | Fe12Al4 | 11.884 | 20 | −209.41241 |  | 0.7055 |
| VASP | r2scan+rvv10 (spin) | 500 | Fe12Al4 | 11.884 | 20 | −210.38350 |  | 0.2857 |
| VASP | r2scan+rvv10 (spin) | 600 | Fe6Al2 | 11.884 | 58 | −106.28200 | 1.154 | 0.0809 |
| VASP | r2scan+rvv10 (spin) | 500 | Li9Ga4 | 15.562 | 9 | −84.06230 |  | 0.0524 |
| VASP | r2scan+rvv10 (spin) | 600 | Li9Ga4 | 15.447 | 16 | −84.23779 | 0.024 | 0.0144 |
| VASP | r2scan+rvv10 | 600 | Li9Ga4 | 15.447 | 70 | −84.27012 | −0.080 | 0.0761 |
| VASP | r2scan+rvv10 (spin) | 500 | Sc24Ga16 | 20.414 | 4 | −527.20431 |  | 0.0986 |
| VASP | r2scan+rvv10 (spin) | 600 | Sc24Ga16 | 20.155 | 5 | −527.58762 | −0.042 | 0.0269 |
| VASP | r2scan+rvv10 | 500 | Sc24Ga16 | 20.155 | 6 | −527.22838 |  | 0.0274 |
| VASP | r2scan+rvv10 (spin) | 500 | Sc24Ga16 | 20.155 | 6 | −527.31939 |  | 0.0418 |
| VASP | r2scan+rvv10 (spin) | 600 | Sc24Ga16 | 20.155 | 12 | −527.60733 | −0.048 | 0.0427 |
| VASP | r2scan+rvv10 (spin) | 500 | Sc4Al6Fe2 | 17.125 | 8 | −130.01148 |  | 0.1687 |
| VASP | r2scan+rvv10 (spin) | 600 | Sc4Al6Fe2 | 16.846 | 8 | −130.20993 | −0.034 | 0.0094 |
| VASP | r2scan+rvv10 | 500 | Sc4Al6Fe2 | 16.846 | 21 | −129.43529 |  | 0.4441 |
| VASP | r2scan+rvv10 (spin) | 500 | Sc4Al6Fe2 | 16.846 | 21 | −129.99628 |  | 0.0172 |
| VASP | r2scan+rvv10 (spin) | 500 | Sc4Al6Fe2 | 16.846 | 21 | −130.06654 |  | 0.2063 |
| VASP | r2scan+rvv10 (spin) | 500 | Sc8Al12Fe4 | 16.846 | 24 | −260.13807 |  | 0.1804 |
| VASP | r2scan+rvv10 (spin) | 500 | Sc8Al12Fe4 | 16.846 | 24 | −260.22285 |  | 0.2258 |
| VASP | r2scan+rvv10 (spin) | 500 | Sc8Al12Fe4 | 16.846 | 21 | −260.11193 |  | 0.2150 |
| VASP | r2scan+rvv10 (spin) | 500 | Sc4Al6Fe2 | 19.224 | 21 | −129.11728 |  | 0.0935 |
| VASP | r2scan+rvv10 (spin) | 500 | Sc4Al6Fe2 | 19.224 | 21 | −129.13635 |  | 0.1237 |
| VASP | r2scan+rvv10 (spin) | 500 | Sc8Al12Fe4 | 19.224 | 24 | −258.21826 |  | 0.1226 |
| VASP | r2scan+rvv10 (spin) | 600 | Sc8Al12Fe4 | 16.994 | 10 | −260.60396 | −0.039 | 0.0051 |
| VASP | r2scan+rvv10 (spin) | 600 | Sc8Al12Fe4 | 16.994 | 35 | −260.58689 | −0.105 | 0.0472 |
| VASP | r2scan+rvv10 (spin) | 500 | Al1Cr4 | 12.718 | 15 | −71.66300 |  | 0.2257 |
| VASP | r2scan+rvv10 | 600 | Al1Cr4 | 11.751 | 28 | −71.99853 | −0.189 | 0.0327 |
| VASP | r2scan+rvv10 (spin) | 500 | Al1Cr4 | 11.751 | 56 | −71.94220 |  | 0.0460 |
| VASP | r2scan+rvv10 | 500 | Al1Cr4 | 11.751 | 56 | −71.94221 |  | 0.0481 |
| VASP | r2scan+rvv10 (spin) | 500 | Al1Cr4 | 11.751 | 56 | −71.94221 |  | 0.0481 |
| VASP | r2scan+rvv10 (spin) | 500 | Al1Cr4 | 11.751 | 104 | −71.94220 |  | 0.0474 |
| VASP | r2scan+rvv10 (spin) | 500 | Al2Cr8 | 11.751 | 36 | −143.89259 |  | 0.0472 |
| VASP | r2scan+rvv10 | 500 | Al1Cr4 | 11.751 | 60 | −71.94610 |  | 0.0486 |
| VASP | r2scan+rvv10 (spin) | 500 | Al1Cr4 | 13.410 | 56 | −71.21864 |  | 0.2770 |
| VASP | r2scan+rvv10 (spin) | 500 | Al1Cr4 | 13.410 | 56 | −71.43434 |  | 0.8429 |
| VASP | r2scan+rvv10 (spin) | 500 | Al1Cr4 | 13.410 | 104 | −71.46284 |  | 0.8016 |
| VASP | r2scan+rvv10 (spin) | 600 | Al1Cr4 | 11.741 | 50 | −71.99869 | −0.005 | 0.0082 |
| VASP | r2scan+rvv10 (spin) | 600 | Al1Cr4 | 11.740 | 50 | −71.99873 | 0.050 | 0.0145 |
| VASP | r2scan+rvv10 | 600 | Al1Cr4 | 11.751 | 143 | −71.99318 | −0.199 | 0.0420 |
| VASP | r2scan+rvv10 (spin) | 500 | Li4Ga2 | 15.294 | 16 | −40.03833 |  | 0.0883 |
| VASP | r2scan+rvv10 | 600 | Li4Ga2 | 15.145 | 24 | −40.16641 | 0.007 | 0.0236 |
| VASP | r2scan+rvv10 | 600 | Li4Ga2 | 15.145 | 92 | −40.10972 | 0.036 | 0.0503 |
| VASP | r2scan+rvv10 (spin) | 500 | Sc4Al2Fe6 | 15.326 | 8 | −161.57762 |  | 0.0688 |
| VASP | r2scan+rvv10 (spin) | 600 | Sc4Al2Fe6 | 15.054 | 10 | −162.03343 | 0.002 | 0.0011 |
| VASP | r2scan+rvv10 | 500 | Sc4Al2Fe6 | 15.054 | 24 | −157.53363 |  | 0.4512 |
| VASP | r2scan+rvv10 (spin) | 500 | Sc4Al2Fe6 | 15.054 | 24 | −161.59326 |  | 0.0706 |
| VASP | r2scan+rvv10 (spin) | 500 | Sc4Al2Fe6 | 15.054 | 24 | −161.59326 |  | 0.0708 |
| VASP | r2scan+rvv10 (spin) | 500 | Sc4Al2Fe6 | 15.054 | 24 | −161.73311 |  | 0.1449 |
| VASP | r2scan+rvv10 (spin) | 500 | Sc4Al2Fe6 | 15.054 | 48 | −160.29600 |  | 0.3329 |
| VASP | r2scan+rvv10 (spin) | 500 | Sc4Al2Fe6 | 15.054 | 48 | −160.31765 |  | 0.2614 |
| VASP | r2scan+rvv10 (spin) | 500 | Sc8Al4Fe12 | 15.054 | 33 | −322.58611 |  | 0.4442 |
| VASP | r2scan+rvv10 (spin) | 500 | Sc4Al2Fe6 | 15.054 | 27 | −161.59415 |  | 0.0675 |
| VASP | r2scan+rvv10 (spin) | 500 | Sc8Al4Fe12 | 15.054 | 16 | −323.46168 |  | 0.1078 |
| VASP | r2scan+rvv10 (spin) | 500 | Sc4Al2Fe6 | 17.180 | 21 | −160.71647 |  | 0.1472 |
| VASP | r2scan+rvv10 (spin) | 500 | Sc4Al2Fe6 | 17.180 | 21 | −160.81892 |  | 0.0833 |
| VASP | r2scan+rvv10 (spin) | 500 | Sc4Al2Fe6 | 17.180 | 39 | −159.46227 |  | 0.2864 |
| VASP | r2scan+rvv10 (spin) | 600 | Sc4Al2Fe6 | 15.070 | 10 | −162.17855 | 0.091 | 0.0029 |
| VASP | r2scan+rvv10 (spin) | 600 | Sc4Al2Fe6 | 15.070 | 30 | −162.15813 | 0.157 | 0.0276 |
